# Carrier masses: K8MnZn2Co2Cu2PtF24, polymorph S400

The nominal charges in K8MnZn2Co2Cu2PtF24 are K +1, Mn +2, Zn +2, Co +2, Cu +2, Pt +2 and F -1.

Band edges (VASP, r²SCAN+U without spin–orbit coupling; interpolated by BoltzTraP2)
| State | Share that it stands for at 300 K | k-points | Valence top (eV) | Conduction bottom (eV) | Gap (eV) | Fit's miss at held-out points (meV) |
| --- | --- | --- | --- | --- | --- | --- |
| S1278 | 1.00 | 68 | 3.206 | 4.352 | 1.146 | 0.8 |
| S400 | 0.00 | 68 | 3.178 | 4.442 | 1.265 | 0.6 |

Shares
S400 has no share of its own, and was run because its static energy is the polymorph's lowest.

Spins
U − J is 2.1 eV on Mn d, as fixed by matching HSE06's moment in this compound; 2.8 eV on Co d, as fixed by matching HSE06's moment in this compound; 3.3 eV on Cu d, as fixed by matching HSE06's moment in this compound. For S1278: The moments were started opposed, as in the lowest of the calculated orders that fit this cell, and the cell ended with 5.0 μB. That state is kept at every temperature. That parts the two spins' edges by 361 meV for holes and 703 meV for electrons. For S400: The moments were started parallel, which needn't be the lowest order, and the cell ended with 13.0 μB. That state is kept at every temperature. That parts the two spins' edges by 100 meV for holes and 622 meV for electrons. So these orderings differ in spin order too, which may cause some of the differences between their values. Once heat disorders the moments both spins would count alike, which can double a band's effective density of states and add up to (k/e) ln 2 to the size of its Seebeck coefficient.

Effective masses at 300 K and a net doping of 10¹⁷ per cm³, in mₑ (BoltzTraP2; the conductivity mass is the harmonic mean of three perpendicular axes; k and [u v w], a lattice direction within 8°, refer to the cell that was run, which may be oblique and unlike the conventional one, and directions in round brackets are Cartesian in its frame; ± is the largest change with a tenth of the k-points left out)
| State | Carriers | Edge at k | Valleys there, with spin | Band's width (eV) | Conductivity mass | Lightest | Heaviest | Density-of-states mass |
| --- | --- | --- | --- | --- | --- | --- | --- | --- |
| S1278 | holes | (0, 0.5, 0.5) | 1 | 0.22 | 2.76 ± 0.02 | 1.7 along [1 0 2] | over 30 along (0.00, 0.00, 1.00) | 2.1 |
| S1278 | electrons | (0, 0.5, 0) | 1 | 0.22 | 5.12 ± 0.04 | 1.9 along [0 1 0] | over 30 along [1 0 0] | 4.1 |
| S400 | holes | (0, 0, 0.5) | 1 | 0.08 | 18.7 ± 0.3 | 11 along [1 −1 2] | 28 along [0 −1 0] | 4.9 |
| S400 | electrons | (0, 0, 0.5) | 1 | 0.21 | 5.93 ± 0.05 | 2.6 along [0 −1 0] | over 30 along [1 −1 2] | 3.6 |

The undoped crystal, with the gap for atoms at rest as these bands have it
| State | T (K) | Gap (eV) | N_c (per cm³) | N_v (per cm³) | Carriers of each kind (per cm³) |
| --- | --- | --- | --- | --- | --- |
| S1278 | 300 | 1.15 | 2.1×10²⁰ | 7.8×10¹⁹ | 3.1×10¹⁰ |
| S1278 | 600 | 1.15 | 4.6×10²⁰ | 2.4×10²⁰ | 5.1×10¹⁵ |
| S1278 | 900 | 1.15 | 6.7×10²⁰ | 4.8×10²⁰ | 3.5×10¹⁷ |
| S400 | 300 | 1.26 | 1.7×10²⁰ | 2.7×10²⁰ | 5.1×10⁹ |
| S400 | 600 | 1.26 | 4.1×10²⁰ | 8.6×10²⁰ | 2.9×10¹⁵ |
| S400 | 900 | 1.26 | 6.2×10²⁰ | 1.4×10²¹ | 2.7×10¹⁷ |

The doped crystal at 300 K with one time between collisions (none for a conductivity mass over 3, and no Hall factor across an axis with such a mass)
| State | Carriers | Hall factor at 10¹⁷, for a field along the lightest, middle and heaviest axes |
| --- | --- | --- |
| S1278 | holes | none, none, 1.04 |

No mobility from the Boltzmann equation
For holes and electrons in S1278 and S400: Moments that heat has disordered would scatter the carriers and change their bands, which this calculation leaves out.

The open shells' filling is the one in which this run settled, from one start. If another filling lies lower, the gap could differ, and the masses by far more than their error bars.

Wall time and hardware
VASP, r²SCAN+U, the density and the bands at 68 k-points, with their fit; 40 atoms; 9620 s on 60 CPUs (AMD EPYC)
BoltzTraP2, four fits of the bands with their transport sums; 40 atoms; 17 s on 4 CPUs (Intel Xeon @ 2.80GHz)
BoltzTraP2, one fit with the sums for the Hall factor; 40 atoms; 11 s on 16 CPUs (AMD EPYC)
